# A comparison of methods: Mg3Ga2B4O12

The nominal charges in Mg3Ga2B4O12 are Mg +2, Ga +3, B +3 and O -2.

VASP's OUTCAR for polymorph F1, relaxed in r2SCAN+D3(BJ)
  FREE ENERGIE OF THE ION-ELECTRON SYSTEM (eV)
  ---------------------------------------------------
  free  energy   TOTEN  =      -193.40612403 eV
  energy  without entropy=     -193.40612403  energy(sigma->0) =     -193.40612403
 Edisp (eV)   -1.65845
  in kB      -2.34567    -3.29789    -2.47315    -0.00000    -0.00000     0.07641
  external pressure =       -2.71 kB  Pullay stress =        0.00 kB
 VOLUME and BASIS-vectors are now :
 -----------------------------------------------------------------------------
  energy-cutoff  :      600.00
  volume of cell :      207.00
      direct lattice vectors                 reciprocal lattice vectors
     0.000000000  3.164111250  0.000000000     0.055648172  0.316044513  0.017744178
    -2.321664804  0.000000000  7.281058777    -0.000018154 -0.000000000  0.137336874
     8.984642370 -1.582055625  0.001187639     0.111296345 -0.000000000  0.035488356
  length of vectors
     3.164111250  7.642247338  9.122866870     0.321396499  0.137336875  0.116817378

VASP's OUTCAR for polymorph F1, relaxed in r2SCAN+D4
  FREE ENERGIE OF THE ION-ELECTRON SYSTEM (eV)
  ---------------------------------------------------
  free  energy   TOTEN  =      -193.28477386 eV
  energy  without entropy=     -193.28477386  energy(sigma->0) =     -193.28477386
  Edisp (eV):   -1.53505
  in kB      -2.33090    -3.28907    -2.47524    -0.00000    -0.00000     0.07692
  external pressure =       -2.70 kB  Pullay stress =        0.00 kB
 VOLUME and BASIS-vectors are now :
 -----------------------------------------------------------------------------
  energy-cutoff  :      600.00
  volume of cell :      207.26
      direct lattice vectors                 reciprocal lattice vectors
     0.000000000  3.166675194  0.000000000     0.055624847  0.315788623  0.017731348
    -2.321091458  0.000000000  7.281474229    -0.000044622 -0.000000000  0.137320603
     8.987857852 -1.583337597  0.002920574     0.111249693 -0.000000000  0.035462697
  length of vectors
     3.166675194  7.642469006  9.126256366     0.321140123  0.137320610  0.116765136

VASP's OUTCAR for polymorph F1, relaxed in r2SCAN+rVV10
  FREE ENERGIE OF THE ION-ELECTRON SYSTEM (eV)
  ---------------------------------------------------
  free  energy   TOTEN  =      -188.10978086 eV
  energy  without entropy=     -188.10978086  energy(sigma->0) =     -188.10978086
  in kB      -3.14400    -3.89985    -3.20588    -0.00000     0.00000     0.07481
  external pressure =       -3.42 kB  Pullay stress =        0.00 kB
 VOLUME and BASIS-vectors are now :
 -----------------------------------------------------------------------------
  energy-cutoff  :      600.00
  volume of cell :      207.12
      direct lattice vectors                 reciprocal lattice vectors
     0.000000000  3.162521356 -0.000000000     0.055650424  0.316203398  0.017657994
    -2.312871229 -0.000000000  7.289178252     0.000204581  0.000000000  0.137254590
     8.988908790 -1.581260678 -0.013398167     0.111300848  0.000000000  0.035315988
  length of vectors
     3.162521356  7.647319329  9.126940675     0.321548384  0.137254742  0.116769421

VASP's OUTCAR for polymorph F3, relaxed in r2SCAN+D3(BJ)
  FREE ENERGIE OF THE ION-ELECTRON SYSTEM (eV)
  ---------------------------------------------------
  free  energy   TOTEN  =      -193.39141027 eV
  energy  without entropy=     -193.39141027  energy(sigma->0) =     -193.39141027
 Edisp (eV)   -1.71695
  in kB      -3.80531    -3.06554    -3.10509    -0.07474     0.05197    -0.07359
  external pressure =       -3.33 kB  Pullay stress =        0.00 kB
 VOLUME and BASIS-vectors are now :
 -----------------------------------------------------------------------------
  energy-cutoff  :      600.00
  volume of cell :      199.81
      direct lattice vectors                 reciprocal lattice vectors
     3.121158275  0.004580283 -0.001573515     0.320414542 -0.032279107 -0.052970181
     0.763456870  7.577908598  0.000274854    -0.000205795  0.131984136 -0.024017945
     1.551832071  1.539863109  8.448605406     0.000059682 -0.000010306  0.118353646
  length of vectors
     3.121162033  7.616269768  8.726871976     0.326363692  0.134151840  0.118353661

VASP's OUTCAR for polymorph F3, relaxed in r2SCAN+D4
  FREE ENERGIE OF THE ION-ELECTRON SYSTEM (eV)
  ---------------------------------------------------
  free  energy   TOTEN  =      -193.25941377 eV
  energy  without entropy=     -193.25941377  energy(sigma->0) =     -193.25941377
  Edisp (eV):   -1.57703
  in kB      -6.24306    -4.23842    -5.03866     0.37808    -0.05732    -0.06485
  external pressure =       -5.17 kB  Pullay stress =        0.00 kB
 VOLUME and BASIS-vectors are now :
 -----------------------------------------------------------------------------
  energy-cutoff  :      600.00
  volume of cell :      200.99
      direct lattice vectors                 reciprocal lattice vectors
     3.132083551 -0.019002356  0.010439749     0.319261559 -0.031662274 -0.053213443
     0.751806063  7.582241468 -0.000906416     0.000879407  0.131797063 -0.023939474
     1.561932819  1.526720874  8.462629540    -0.000393756  0.000053176  0.118229663
  length of vectors
     3.132158592  7.619422475  8.739943335     0.325210875  0.133956477  0.118230330

VASP's OUTCAR for polymorph F3, relaxed in r2SCAN+rVV10
  FREE ENERGIE OF THE ION-ELECTRON SYSTEM (eV)
  ---------------------------------------------------
  free  energy   TOTEN  =      -188.11370284 eV
  energy  without entropy=     -188.11370284  energy(sigma->0) =     -188.11370284
  in kB      -3.82276    -3.07647    -3.11981     0.00944    -0.17996     0.08594
  external pressure =       -3.34 kB  Pullay stress =        0.00 kB
 VOLUME and BASIS-vectors are now :
 -----------------------------------------------------------------------------
  energy-cutoff  :      600.00
  volume of cell :      199.62
      direct lattice vectors                 reciprocal lattice vectors
     3.118778023 -0.038158443 -0.023841848     0.321489846  0.029799822  0.063684303
    -0.701972234  7.586664315 -0.006348561     0.001797049  0.131996439  0.023815982
    -1.536372027 -1.505582975  8.460391184     0.000907325  0.000183026  0.118395181
  length of vectors
     3.119102572  7.619073484  8.729572618     0.329088804  0.134139817  0.118398799

VASP's OUTCAR for polymorph S13, relaxed in r2SCAN+D3(BJ)
  FREE ENERGIE OF THE ION-ELECTRON SYSTEM (eV)
  ---------------------------------------------------
  free  energy   TOTEN  =      -579.99777506 eV
  energy  without entropy=     -579.99777506  energy(sigma->0) =     -579.99777506
 Edisp (eV)   -5.09473
  in kB      -3.65325    -3.06149    -2.90450     0.01730    -0.13754    -0.02783
  external pressure =       -3.21 kB  Pullay stress =        0.00 kB
 VOLUME and BASIS-vectors are now :
 -----------------------------------------------------------------------------
  energy-cutoff  :      600.00
  volume of cell :      606.31
      direct lattice vectors                 reciprocal lattice vectors
     3.138286207 -0.003024115 -0.001669122     0.318599361 -0.040984152 -0.012028997
     1.336310646 10.389854983 -0.005958805     0.000084617  0.096228105 -0.015248840
     1.080742741  2.945006929 18.590521561     0.000028632  0.000027164  0.053784885
  length of vectors
     3.138288108 10.475440240 18.853343539     0.321449764  0.097428859  0.053784899

VASP's OUTCAR for polymorph S13, relaxed in r2SCAN+D4
  FREE ENERGIE OF THE ION-ELECTRON SYSTEM (eV)
  ---------------------------------------------------
  free  energy   TOTEN  =      -579.61489654 eV
  energy  without entropy=     -579.61489654  energy(sigma->0) =     -579.61489654
  Edisp (eV):   -4.70287
  in kB      -4.61484    -3.98520    -3.45082     0.01590     0.04298     0.02377
  external pressure =       -4.02 kB  Pullay stress =        0.00 kB
 VOLUME and BASIS-vectors are now :
 -----------------------------------------------------------------------------
  energy-cutoff  :      600.00
  volume of cell :      607.43
      direct lattice vectors                 reciprocal lattice vectors
     3.142088280  0.001544623  0.000488556     0.318281939 -0.041411340 -0.012250487
     1.353077546 10.400992616 -0.004807650    -0.000044891  0.096143458 -0.015254813
     1.099162357  2.949612620 18.586698432    -0.000008378  0.000025957  0.053798293
  length of vectors
     3.142088698 10.488636201 18.851358866     0.321198328  0.097346166  0.053798300

VASP's OUTCAR for polymorph S13, relaxed in r2SCAN+rVV10
  FREE ENERGIE OF THE ION-ELECTRON SYSTEM (eV)
  ---------------------------------------------------
  free  energy   TOTEN  =      -564.14615747 eV
  energy  without entropy=     -564.14615747  energy(sigma->0) =     -564.14615747
  in kB      -4.28488    -3.28596    -3.23688    -0.11405     0.05167     0.00782
  external pressure =       -3.60 kB  Pullay stress =        0.00 kB
 VOLUME and BASIS-vectors are now :
 -----------------------------------------------------------------------------
  energy-cutoff  :      600.00
  volume of cell :      605.79
      direct lattice vectors                 reciprocal lattice vectors
     3.136239104 -0.008104445 -0.003627661     0.318729884 -0.042100758 -0.012589909
     1.372311149 10.386592839  0.008986261     0.000231166  0.096260572 -0.015201430
     1.121868693  2.933390914 18.592278915     0.000062078 -0.000054740  0.053790659
  length of vectors
     3.136251674 10.476861622 18.855667765     0.321744803  0.097453757  0.053790723

VASP's OUTCAR for polymorph F2, relaxed in r2SCAN+D3(BJ)
  FREE ENERGIE OF THE ION-ELECTRON SYSTEM (eV)
  ---------------------------------------------------
  free  energy   TOTEN  =      -580.35862034 eV
  energy  without entropy=     -580.35862034  energy(sigma->0) =     -580.35862034
 Edisp (eV)   -5.52150
  in kB      -2.86609    -2.83075    -2.50176     0.00060     0.00924    -0.00012
  external pressure =       -2.73 kB  Pullay stress =        0.00 kB
 VOLUME and BASIS-vectors are now :
 -----------------------------------------------------------------------------
  energy-cutoff  :      600.00
  volume of cell :      551.45
      direct lattice vectors                 reciprocal lattice vectors
     8.079768751  0.000610971  0.000222540     0.123772261 -0.071450685 -0.034107293
     4.039785536  6.998039741 -0.000039500    -0.000009867  0.142902663 -0.034082830
     4.030698953  2.326485211  9.753332141    -0.000002824  0.000002209  0.102529703
  length of vectors
     8.079768778  8.080372974 10.806782840     0.146928828  0.146910893  0.102529703

VASP's OUTCAR for polymorph F2, relaxed in r2SCAN+D4
  FREE ENERGIE OF THE ION-ELECTRON SYSTEM (eV)
  ---------------------------------------------------
  free  energy   TOTEN  =      -579.85488789 eV
  energy  without entropy=     -579.85488789  energy(sigma->0) =     -579.85488789
  Edisp (eV):   -5.01221
  in kB      -2.80505    -2.77167    -2.45095     0.00322     0.00659    -0.00023
  external pressure =       -2.68 kB  Pullay stress =        0.00 kB
 VOLUME and BASIS-vectors are now :
 -----------------------------------------------------------------------------
  energy-cutoff  :      600.00
  volume of cell :      552.00
      direct lattice vectors                 reciprocal lattice vectors
     8.080934926  0.000618280  0.000143240     0.123754128 -0.071439754 -0.034082073
     4.040374863  6.999110536 -0.000049055    -0.000010328  0.142881021 -0.034059762
     4.031187044  2.326885553  9.760084360    -0.000001816  0.000001767  0.102458460
  length of vectors
     8.080934951  8.081594974 10.813145337     0.146902383  0.146884491  0.102458460

VASP's OUTCAR for polymorph F2, relaxed in r2SCAN+rVV10
  FREE ENERGIE OF THE ION-ELECTRON SYSTEM (eV)
  ---------------------------------------------------
  free  energy   TOTEN  =      -564.66163152 eV
  energy  without entropy=     -564.66163152  energy(sigma->0) =     -564.66163152
  in kB      -4.89613    -5.01080    -5.03198     0.00072     0.01425     0.03832
  external pressure =       -4.98 kB  Pullay stress =        0.00 kB
 VOLUME and BASIS-vectors are now :
 -----------------------------------------------------------------------------
  energy-cutoff  :      600.00
  volume of cell :      552.96
      direct lattice vectors                 reciprocal lattice vectors
     8.087284177  0.000480803 -0.000002271     0.123655129 -0.071384364 -0.068133163
     4.043854362  7.005107003 -0.000172803    -0.000008478  0.142758728  0.034055723
     4.034143600 -2.328281768  9.760965605     0.000000029  0.000002511  0.102449468
  length of vectors
     8.087284191  8.088527818 10.815343735     0.158203812  0.146764597  0.102449468

VASP's OUTCAR for polymorph S17, relaxed in r2SCAN+D3(BJ)
  FREE ENERGIE OF THE ION-ELECTRON SYSTEM (eV)
  ---------------------------------------------------
  free  energy   TOTEN  =      -580.00240483 eV
  energy  without entropy=     -580.00240483  energy(sigma->0) =     -580.00240483
 Edisp (eV)   -5.16838
  in kB      -3.50635    -2.82409    -2.78754    -0.18426    -0.12144    -0.10351
  external pressure =       -3.04 kB  Pullay stress =        0.00 kB
 VOLUME and BASIS-vectors are now :
 -----------------------------------------------------------------------------
  energy-cutoff  :      600.00
  volume of cell :      593.86
      direct lattice vectors                 reciprocal lattice vectors
     3.099482350 -0.004756032 -0.002345349     0.322562666 -0.042159219 -0.009465603
     0.985376319  7.539107989  0.000285887     0.000195444  0.132616545 -0.010639889
     1.011863636  2.037060083 25.408690037     0.000029772 -0.000005384  0.039355860
  length of vectors
     3.099486886  7.603230619 25.510292260     0.325443806  0.133042826  0.039355871

VASP's OUTCAR for polymorph S17, relaxed in r2SCAN+D4
  FREE ENERGIE OF THE ION-ELECTRON SYSTEM (eV)
  ---------------------------------------------------
  free  energy   TOTEN  =      -579.62888353 eV
  energy  without entropy=     -579.62888353  energy(sigma->0) =     -579.62888353
  Edisp (eV):   -4.77634
  in kB      -4.59703    -3.54301    -3.66033     0.00946    -0.28864     0.01030
  external pressure =       -3.93 kB  Pullay stress =        0.00 kB
 VOLUME and BASIS-vectors are now :
 -----------------------------------------------------------------------------
  energy-cutoff  :      600.00
  volume of cell :      596.48
      direct lattice vectors                 reciprocal lattice vectors
     3.107428735 -0.010204676 -0.005924592     0.321655745 -0.041553386 -0.009056684
     0.974668534  7.543738534  0.004400779     0.000414727  0.132512938 -0.010720921
     0.981585685  2.054703734 25.434560746     0.000074853 -0.000032607  0.039316328
  length of vectors
     3.107451139  7.606443925 25.536291787     0.324455121  0.132946564  0.039316412

VASP's OUTCAR for polymorph S17, relaxed in r2SCAN+rVV10
  FREE ENERGIE OF THE ION-ELECTRON SYSTEM (eV)
  ---------------------------------------------------
  free  energy   TOTEN  =      -564.21411079 eV
  energy  without entropy=     -564.21411079  energy(sigma->0) =     -564.21411079
  in kB      -4.06659    -2.85137    -2.66569     0.06355    -0.00082     0.03771
  external pressure =       -3.19 kB  Pullay stress =        0.00 kB
 VOLUME and BASIS-vectors are now :
 -----------------------------------------------------------------------------
  energy-cutoff  :      600.00
  volume of cell :      593.14
      direct lattice vectors                 reciprocal lattice vectors
     3.097163395  0.028157006  0.017324619     0.323281249 -0.039737538 -0.007847790
     0.927728881  7.548657748 -0.006080673    -0.001144963  0.132605874 -0.010831187
     0.872549031  2.082220691 25.400323858    -0.000220772  0.000058848  0.039372337
  length of vectors
     3.097339835  7.605455387 25.500459543     0.325808879  0.133052408  0.039372999

VASP's OUTCAR for polymorph S22, relaxed in r2SCAN+D3(BJ)
  FREE ENERGIE OF THE ION-ELECTRON SYSTEM (eV)
  ---------------------------------------------------
  free  energy   TOTEN  =      -193.31957635 eV
  energy  without entropy=     -193.31957635  energy(sigma->0) =     -193.31957635
 Edisp (eV)   -1.73543
  in kB      -3.99257    -3.24766    -3.26884    -0.15739    -0.12162    -0.05714
  external pressure =       -3.50 kB  Pullay stress =        0.00 kB
 VOLUME and BASIS-vectors are now :
 -----------------------------------------------------------------------------
  energy-cutoff  :      600.00
  volume of cell :      195.24
      direct lattice vectors                 reciprocal lattice vectors
     3.068226984 -0.001331612 -0.001231373     0.325899092 -0.051894835  0.001211152
     1.192076845  7.486142492 -0.003826494     0.000052069  0.133564341 -0.014697055
     0.117327533  0.935173120  8.499110235     0.000047241  0.000052615  0.117652934
  length of vectors
     3.068227520  7.580461151  8.551209815     0.330007210  0.134370530  0.117652955

VASP's OUTCAR for polymorph S22, relaxed in r2SCAN+D4
  FREE ENERGIE OF THE ION-ELECTRON SYSTEM (eV)
  ---------------------------------------------------
  free  energy   TOTEN  =      -193.19890986 eV
  energy  without entropy=     -193.19890986  energy(sigma->0) =     -193.19890986
  Edisp (eV):   -1.61355
  in kB      -3.96810    -3.24424    -3.16422    -0.15096    -0.11157    -0.05521
  external pressure =       -3.46 kB  Pullay stress =        0.00 kB
 VOLUME and BASIS-vectors are now :
 -----------------------------------------------------------------------------
  energy-cutoff  :      600.00
  volume of cell :      195.41
      direct lattice vectors                 reciprocal lattice vectors
     3.070868520 -0.001485976 -0.001527287     0.325616297 -0.051880116  0.001262066
     1.192729152  7.485924884 -0.001107493     0.000057301  0.133572717 -0.014747425
     0.116564882  0.938363727  8.499549675     0.000058518  0.000008082  0.117651597
  length of vectors
     3.070869260  7.580347975  8.551985648     0.329725813  0.134384376  0.117651612

VASP's OUTCAR for polymorph S22, relaxed in r2SCAN+rVV10
  FREE ENERGIE OF THE ION-ELECTRON SYSTEM (eV)
  ---------------------------------------------------
  free  energy   TOTEN  =      -188.07332246 eV
  energy  without entropy=     -188.07332246  energy(sigma->0) =     -188.07332246
  in kB      -4.09297    -2.94736    -3.60150     0.01567    -0.12664    -0.20430
  external pressure =       -3.55 kB  Pullay stress =        0.00 kB
 VOLUME and BASIS-vectors are now :
 -----------------------------------------------------------------------------
  energy-cutoff  :      600.00
  volume of cell :      195.23
      direct lattice vectors                 reciprocal lattice vectors
     3.067895703  0.000595754  0.003271289     0.325964791 -0.051959706  0.001519993
     1.193753898  7.488661471 -0.008615150    -0.000010002  0.133519625 -0.014935543
     0.111888525  0.950489634  8.497039367    -0.000125504  0.000155380  0.117672322
  length of vectors
     3.067897505  7.583216549  8.550767661     0.330083575  0.134352375  0.117672492

VASP's OUTCAR for polymorph S25, relaxed in r2SCAN+D3(BJ)
  FREE ENERGIE OF THE ION-ELECTRON SYSTEM (eV)
  ---------------------------------------------------
  free  energy   TOTEN  =      -193.31257678 eV
  energy  without entropy=     -193.31257678  energy(sigma->0) =     -193.31257678
 Edisp (eV)   -1.73915
  in kB      -4.59776    -3.74877    -3.23772    -0.00775     0.01187     0.16124
  external pressure =       -3.86 kB  Pullay stress =        0.00 kB
 VOLUME and BASIS-vectors are now :
 -----------------------------------------------------------------------------
  energy-cutoff  :      600.00
  volume of cell :      194.87
      direct lattice vectors                 reciprocal lattice vectors
     3.058017675 -0.001860678 -0.000711839     0.326980112 -0.051387459  0.009239960
     1.178557047  7.500135667  0.005216432     0.000071998  0.133346913 -0.039258643
     0.153028319  2.501643567  8.497427300     0.000027347 -0.000086164  0.117707552
  length of vectors
     3.058018324  7.592170899  8.859340208     0.331122396  0.139005919  0.117707587

VASP's OUTCAR for polymorph S25, relaxed in r2SCAN+D4
  FREE ENERGIE OF THE ION-ELECTRON SYSTEM (eV)
  ---------------------------------------------------
  free  energy   TOTEN  =      -193.19019538 eV
  energy  without entropy=     -193.19019538  energy(sigma->0) =     -193.19019538
  Edisp (eV):   -1.61547
  in kB      -4.39512    -3.55550    -2.98636     0.00193     0.01962     0.19020
  external pressure =       -3.65 kB  Pullay stress =        0.00 kB
 VOLUME and BASIS-vectors are now :
 -----------------------------------------------------------------------------
  energy-cutoff  :      600.00
  volume of cell :      195.02
      direct lattice vectors                 reciprocal lattice vectors
     3.060533165 -0.001718898 -0.000349507     0.326712634 -0.051407225  0.009200437
     1.179878169  7.499523166  0.005279494     0.000070416  0.133358368 -0.039256339
     0.154279783  2.501341450  8.497625735     0.000013394 -0.000084969  0.117704698
  length of vectors
     3.060533668  7.591771076  8.859466938     0.330860236  0.139016256  0.117704729

VASP's OUTCAR for polymorph S25, relaxed in r2SCAN+rVV10
  FREE ENERGIE OF THE ION-ELECTRON SYSTEM (eV)
  ---------------------------------------------------
  free  energy   TOTEN  =      -188.06665540 eV
  energy  without entropy=     -188.06665540  energy(sigma->0) =     -188.06665540
  in kB      -5.14960    -3.89643    -3.73143     0.13324    -0.16363     0.11821
  external pressure =       -4.26 kB  Pullay stress =        0.00 kB
 VOLUME and BASIS-vectors are now :
 -----------------------------------------------------------------------------
  energy-cutoff  :      600.00
  volume of cell :      195.00
      direct lattice vectors                 reciprocal lattice vectors
     3.057966409  0.000112138 -0.000397988     0.327017789 -0.051539901  0.009130550
     1.182826688  7.503654093 -0.007423467    -0.000009998  0.133231122 -0.039277186
     0.157537298  2.504673919  8.495999271     0.000015310  0.000113998  0.117668567
  length of vectors
     3.057966437  7.596312187  8.858905861     0.331180257  0.138900069  0.117668623

VASP's OUTCAR for Mg2B2O5, relaxed in r2SCAN+D3(BJ)
  FREE ENERGIE OF THE ION-ELECTRON SYSTEM (eV)
  ---------------------------------------------------
  free  energy   TOTEN  =      -318.11152733 eV
  energy  without entropy=     -318.11152733  energy(sigma->0) =     -318.11152733
 Edisp (eV)   -2.92484
  in kB      -1.72962    -2.30023    -1.89793     0.00000     0.00000     0.00109
  external pressure =       -1.98 kB  Pullay stress =        0.00 kB
 VOLUME and BASIS-vectors are now :
 -----------------------------------------------------------------------------
  energy-cutoff  :      600.00
  volume of cell :      335.91
      direct lattice vectors                 reciprocal lattice vectors
     0.000000000 -3.089127207  0.000000000     0.000000000 -0.323716031  0.000000000
    -9.143304984 -0.000000000  0.003793130    -0.109381198 -0.000000000 -0.027854665
     3.028882204  0.000000000-11.893977944    -0.000034883 -0.000000000 -0.084085044
  length of vectors
     3.089127207  9.143305770 12.273582963     0.323716031  0.112872179  0.084085051

VASP's OUTCAR for Mg2B2O5, relaxed in r2SCAN+D4
  FREE ENERGIE OF THE ION-ELECTRON SYSTEM (eV)
  ---------------------------------------------------
  free  energy   TOTEN  =      -317.35049798 eV
  energy  without entropy=     -317.35049798  energy(sigma->0) =     -317.35049798
  Edisp (eV):   -2.15591
  in kB      -1.61843    -2.12298    -1.91088     0.00000     0.00000     0.01997
  external pressure =       -1.88 kB  Pullay stress =        0.00 kB
 VOLUME and BASIS-vectors are now :
 -----------------------------------------------------------------------------
  energy-cutoff  :      600.00
  volume of cell :      336.97
      direct lattice vectors                 reciprocal lattice vectors
    -0.000000000 -3.094700682  0.000000000     0.000000000 -0.323133027  0.000000000
    -9.150632593 -0.000000000  0.007521313    -0.109304981  0.000000000 -0.027883893
     3.036152018  0.000000000-11.901729156    -0.000069075  0.000000000 -0.084039026
  length of vectors
     3.094700682  9.150635684 12.282889561     0.323133027  0.112805542  0.084039054

VASP's OUTCAR for Mg2B2O5, relaxed in r2SCAN+rVV10
  FREE ENERGIE OF THE ION-ELECTRON SYSTEM (eV)
  ---------------------------------------------------
  free  energy   TOTEN  =      -310.29711564 eV
  energy  without entropy=     -310.29711564  energy(sigma->0) =     -310.29711564
  in kB      -1.74837    -2.38275    -1.61951     0.00000     0.00000     0.00265
  external pressure =       -1.92 kB  Pullay stress =        0.00 kB
 VOLUME and BASIS-vectors are now :
 -----------------------------------------------------------------------------
  energy-cutoff  :      600.00
  volume of cell :      336.63
      direct lattice vectors                 reciprocal lattice vectors
    -0.000000000 -3.091462921 -0.000000000    -0.000000000 -0.323471452  0.000000000
    -9.152404643  0.000000000 -0.003384080    -0.109250610  0.000000000 -0.027838650
     3.031359749 -0.000000000-11.896335031     0.000031078  0.000000000 -0.084051583
  length of vectors
     3.091462921  9.152405269 12.276478693     0.323471452  0.112741679  0.084051589

VASP's OUTCAR for MgB4O7, relaxed in r2SCAN+D3(BJ)
  FREE ENERGIE OF THE ION-ELECTRON SYSTEM (eV)
  ---------------------------------------------------
  free  energy   TOTEN  =      -868.71943248 eV
  energy  without entropy=     -868.71943248  energy(sigma->0) =     -868.71943248
 Edisp (eV)   -5.56461
  in kB      -2.27926    -2.43823    -2.54481     0.00000     0.00000     0.00000
  external pressure =       -2.42 kB  Pullay stress =        0.00 kB
 VOLUME and BASIS-vectors are now :
 -----------------------------------------------------------------------------
  energy-cutoff  :      600.00
  volume of cell :      927.65
      direct lattice vectors                 reciprocal lattice vectors
     7.911866647  0.000000000  0.000000000     0.126392424  0.000000000  0.000000000
     0.000000000  8.563322860  0.000000000     0.000000000  0.116777099  0.000000000
     0.000000000  0.000000000 13.691946487     0.000000000  0.000000000  0.073035635
  length of vectors
     7.911866647  8.563322860 13.691946487     0.126392424  0.116777099  0.073035635

VASP's OUTCAR for MgB4O7, relaxed in r2SCAN+D4
  FREE ENERGIE OF THE ION-ELECTRON SYSTEM (eV)
  ---------------------------------------------------
  free  energy   TOTEN  =      -868.58178786 eV
  energy  without entropy=     -868.58178786  energy(sigma->0) =     -868.58178786
  Edisp (eV):   -5.41557
  in kB      -2.40182    -2.43919    -2.57491     0.00000     0.00000     0.00000
  external pressure =       -2.47 kB  Pullay stress =        0.00 kB
 VOLUME and BASIS-vectors are now :
 -----------------------------------------------------------------------------
  energy-cutoff  :      600.00
  volume of cell :      929.78
      direct lattice vectors                 reciprocal lattice vectors
     7.918249748  0.000000000  0.000000000     0.126290535  0.000000000  0.000000000
     0.000000000  8.572212658  0.000000000     0.000000000  0.116655995  0.000000000
     0.000000000  0.000000000 13.697968258     0.000000000  0.000000000  0.073003527
  length of vectors
     7.918249748  8.572212658 13.697968258     0.126290535  0.116655995  0.073003527

VASP's OUTCAR for MgB4O7, relaxed in r2SCAN+rVV10
  FREE ENERGIE OF THE ION-ELECTRON SYSTEM (eV)
  ---------------------------------------------------
  free  energy   TOTEN  =      -849.91907949 eV
  energy  without entropy=     -849.91907949  energy(sigma->0) =     -849.91907949
  in kB      -3.56897    -3.29495    -2.62883     0.00000     0.00000     0.00000
  external pressure =       -3.16 kB  Pullay stress =        0.00 kB
 VOLUME and BASIS-vectors are now :
 -----------------------------------------------------------------------------
  energy-cutoff  :      600.00
  volume of cell :      925.13
      direct lattice vectors                 reciprocal lattice vectors
     7.908427600  0.000000000  0.000000000     0.126447386  0.000000000  0.000000000
     0.000000000  8.551811532  0.000000000     0.000000000  0.116934289  0.000000000
     0.000000000  0.000000000 13.678945056     0.000000000  0.000000000  0.073105053
  length of vectors
     7.908427600  8.551811532 13.678945056     0.126447386  0.116934289  0.073105053

VASP's OUTCAR for MgGa2O4, relaxed in r2SCAN+D3(BJ)
  FREE ENERGIE OF THE ION-ELECTRON SYSTEM (eV)
  ---------------------------------------------------
  free  energy   TOTEN  =      -274.30899179 eV
  energy  without entropy=     -274.30899179  energy(sigma->0) =     -274.30899179
 Edisp (eV)   -2.96573
  in kB      -6.79514    -6.79514    -3.87088     0.00000     0.00000     0.00000
  external pressure =       -5.82 kB  Pullay stress =        0.00 kB
 VOLUME and BASIS-vectors are now :
 -----------------------------------------------------------------------------
  energy-cutoff  :      600.00
  volume of cell :      281.05
      direct lattice vectors                 reciprocal lattice vectors
     5.841257840  0.000000000  0.000000000     0.171196004  0.000000000  0.000000000
     0.000000000  5.841257840  0.000000000     0.000000000  0.171196004  0.000000000
     0.000000000  0.000000000  8.237056190     0.000000000  0.000000000  0.121402595
  length of vectors
     5.841257840  5.841257840  8.237056190     0.171196004  0.171196004  0.121402595

VASP's OUTCAR for MgGa2O4, relaxed in r2SCAN+D4
  FREE ENERGIE OF THE ION-ELECTRON SYSTEM (eV)
  ---------------------------------------------------
  free  energy   TOTEN  =      -274.20035694 eV
  energy  without entropy=     -274.20035694  energy(sigma->0) =     -274.20035694
  Edisp (eV):   -2.85549
  in kB      -6.81862    -6.81862    -3.89943     0.00000     0.00000    -0.00000
  external pressure =       -5.85 kB  Pullay stress =        0.00 kB
 VOLUME and BASIS-vectors are now :
 -----------------------------------------------------------------------------
  energy-cutoff  :      600.00
  volume of cell :      281.20
      direct lattice vectors                 reciprocal lattice vectors
     5.842247684  0.000000000  0.000000000     0.171166998  0.000000000  0.000000000
     0.000000000  5.842247684  0.000000000     0.000000000  0.171166998  0.000000000
     0.000000000  0.000000000  8.238693445     0.000000000  0.000000000  0.121378469
  length of vectors
     5.842247684  5.842247684  8.238693445     0.171166998  0.171166998  0.121378469

VASP's OUTCAR for MgGa2O4, relaxed in r2SCAN+rVV10
  FREE ENERGIE OF THE ION-ELECTRON SYSTEM (eV)
  ---------------------------------------------------
  free  energy   TOTEN  =      -264.59733045 eV
  energy  without entropy=     -264.59733045  energy(sigma->0) =     -264.59733045
  in kB      -6.84943    -6.84943    -3.98507     0.00000     0.00000     0.00000
  external pressure =       -5.89 kB  Pullay stress =        0.00 kB
 VOLUME and BASIS-vectors are now :
 -----------------------------------------------------------------------------
  energy-cutoff  :      600.00
  volume of cell :      281.58
      direct lattice vectors                 reciprocal lattice vectors
     5.845104103  0.000000000  0.000000000     0.171083352  0.000000000  0.000000000
     0.000000000  5.845104103  0.000000000     0.000000000  0.171083352  0.000000000
     0.000000000  0.000000000  8.241809688     0.000000000  0.000000000  0.121332576
  length of vectors
     5.845104103  5.845104103  8.241809688     0.171083352  0.171083352  0.121332576

VASP's OUTCAR for Ga2O3, relaxed in r2SCAN+D3(BJ)
  FREE ENERGIE OF THE ION-ELECTRON SYSTEM (eV)
  ---------------------------------------------------
  free  energy   TOTEN  =      -103.51955731 eV
  energy  without entropy=     -103.51955731  energy(sigma->0) =     -103.51955731
 Edisp (eV)   -0.93968
  in kB      -7.11618    -7.29283    -7.29919     0.00000    -0.00000    -0.08414
  external pressure =       -7.24 kB  Pullay stress =        0.00 kB
 VOLUME and BASIS-vectors are now :
 -----------------------------------------------------------------------------
  energy-cutoff  :      600.00
  volume of cell :      104.75
      direct lattice vectors                 reciprocal lattice vectors
    -0.000000000  3.038037747  0.000000000     0.081745850  0.329159834  0.020074846
    -1.384332609 -0.000000000  5.637076504    -0.000085366 -0.000000000  0.177375954
     6.115795657 -1.519018873  0.002943354     0.163491699 -0.000000000  0.040149693
  length of vectors
     3.038037747  5.804567881  6.301617532     0.339752233  0.177375975  0.168349439

VASP's OUTCAR for Ga2O3, relaxed in r2SCAN+D4
  FREE ENERGIE OF THE ION-ELECTRON SYSTEM (eV)
  ---------------------------------------------------
  free  energy   TOTEN  =      -103.74203961 eV
  energy  without entropy=     -103.74203961  energy(sigma->0) =     -103.74203961
  Edisp (eV):   -1.16342
  in kB      -7.11215    -7.26038    -7.27637     0.00000    -0.00000    -0.06757
  external pressure =       -7.22 kB  Pullay stress =        0.00 kB
 VOLUME and BASIS-vectors are now :
 -----------------------------------------------------------------------------
  energy-cutoff  :      600.00
  volume of cell :      104.63
      direct lattice vectors                 reciprocal lattice vectors
     0.000000000  3.037274573  0.000000000     0.081795682  0.329242542  0.020087976
    -1.383984850 -0.000000000  5.635410225    -0.000070680 -0.000000000  0.177432013
     6.112194154 -1.518637286  0.002434795     0.163591364 -0.000000000  0.040175952
  length of vectors
     3.037274573  5.802866746  6.298030050     0.339845129  0.177432027  0.168452490

VASP's OUTCAR for Ga2O3, relaxed in r2SCAN+rVV10
  FREE ENERGIE OF THE ION-ELECTRON SYSTEM (eV)
  ---------------------------------------------------
  free  energy   TOTEN  =       -99.75156633 eV
  energy  without entropy=      -99.75156633  energy(sigma->0) =      -99.75156633
  in kB      -7.53370    -7.34628    -7.25479     0.00000    -0.00000     0.46490
  external pressure =       -7.38 kB  Pullay stress =        0.00 kB
 VOLUME and BASIS-vectors are now :
 -----------------------------------------------------------------------------
  energy-cutoff  :      600.00
  volume of cell :      104.74
      direct lattice vectors                 reciprocal lattice vectors
     0.000000000  3.038772863  0.000000000     0.081798588  0.329080206  0.020071446
    -1.383702904  0.000000000  5.639102648     0.000087496 -0.000000000  0.177354649
     6.113314981 -1.519386432 -0.003015939     0.163597176 -0.000000000  0.040142892
  length of vectors
     3.038772863  5.806385485  6.299298713     0.339687583  0.177354670  0.168450253
